# A search for the full decomposition for S123: Na3LiGa2Cu3Ag3I12

Its self-consistent runs, the preliminary ones and those for corrections included. Energies and band edges depend on the cutoff and k-points, and different programs and functionals share no zero
| Program | Functional | Cutoff (eV) | Cell | Å³/atom | k-points | Energy (eV) | Pressure (GPa) | Largest force (eV/Å) |
| --- | --- | --- | --- | --- | --- | --- | --- | --- |
| VASP | r2scan+rvv10 (spin) | 500 | Li1I1 | 26.575 | 10 | −31.13830 |  | 0.0000 |
| VASP | r2scan+rvv10 | 600 | Li1I1 | 26.802 | 8 | −31.13117 | −0.007 | 0.0000 |
| VASP | r2scan+rvv10 | 600 | Li1I1 | 26.802 | 20 | −31.14551 | −0.154 | 0.0000 |
| VASP | r2scan+rvv10 (spin) | 500 | Na1I1 | 33.328 | 8 | −30.57455 |  | 0.0000 |
| VASP | r2scan+rvv10 | 600 | Na1I1 | 32.666 | 8 | −30.57721 | 0.014 | 0.0000 |
| VASP | r2scan+rvv10 | 600 | Na1I1 | 32.666 | 20 | −30.58270 | −0.016 | 0.0000 |
| VASP | r2scan+rvv10 (spin) | 500 | Ga1Ag1I4 | 40.594 | 6 | −129.92664 |  | 0.0459 |
| VASP | r2scan+rvv10 | 600 | Ga1Ag1I4 | 39.175 | 5 | −129.92891 | 0.012 | 0.0022 |
| VASP | r2scan+rvv10 | 600 | Ga1Ag1I4 | 39.175 | 21 | −129.97453 | −0.120 | 0.0319 |
| VASP | r2scan+rvv10 (spin) | 500 | Ag4I4 | 34.133 | 8 | −174.39023 |  | 0.0677 |
| VASP | r2scan+rvv10 | 600 | Ag4I4 | 32.146 | 4 | −174.52116 | 0.008 | 0.0123 |
| VASP | r2scan+rvv10 | 600 | Ag4I4 | 32.146 | 16 | −174.55678 | −0.097 | 0.0174 |
| VASP | r2scan+rvv10 (spin) | 500 | Li4Ga4I16 | 39.202 | 5 | −469.68054 |  | 0.0755 |
| VASP | r2scan+rvv10 | 600 | Li4Ga4I16 | 36.349 | 3 | −469.87730 | −0.015 | 0.0116 |
| VASP | r2scan+rvv10 | 600 | Li4Ga4I16 | 36.349 | 11 | −469.93276 | −0.057 | 0.0173 |
| VASP | r2scan+rvv10 (spin) | 500 | Na4Ga4I16 | 41.724 | 4 | −467.44807 |  | 0.1343 |
| VASP | r2scan+rvv10 | 600 | Na4Ga4I16 | 39.343 | 3 | −467.57863 | −0.002 | 0.0323 |
| VASP | r2scan+rvv10 | 600 | Na4Ga4I16 | 39.343 | 11 | −467.60038 | −0.026 | 0.0345 |
| VASP | r2scan+rvv10 (spin) | 500 | I6Na5Li1 | 32.044 | 8 | −183.97353 |  | 0.0233 |
| VASP | r2scan+rvv10 | 600 | I6Na5Li1 | 31.683 | 5 | −183.97356 | −0.005 | 0.0013 |
| VASP | r2scan+rvv10 | 600 | I6Na5Li1 | 31.683 | 24 | −183.99633 | −0.005 | 0.0014 |
| VASP | r2scan+rvv10 (spin) | 500 | Na2Ag4 | 20.556 | 8 | −81.76890 |  | 0.0000 |
| VASP | r2scan+rvv10 | 600 | Na2Ag4 | 20.365 | 8 | −81.84674 | −0.015 | 0.0000 |
| VASP | r2scan+rvv10 (spin) | 500 | Na2Ag4 | 20.365 | 16 | −81.82193 |  | 0.0000 |
| VASP | r2scan+rvv10 | 500 | Na2Ag4 | 20.365 | 16 | −81.82193 |  | 0.0000 |
| VASP | r2scan+rvv10 | 600 | Na2Ag4 | 20.365 | 20 | −81.87826 | −0.249 | 0.0000 |
| VASP | r2scan+rvv10 (spin) | 500 | Ga2Cu6 | 12.082 | 12 | −86.15784 |  | 0.0960 |
| VASP | r2scan+rvv10 | 600 | Ga2Cu6 | 11.955 | 15 | −86.08307 | 0.116 | 0.0033 |
| VASP | r2scan+rvv10 (spin) | 500 | Ga2Cu6 | 11.955 | 35 | −86.12575 |  | 0.0041 |
| VASP | r2scan+rvv10 | 500 | Ga2Cu6 | 11.955 | 35 | −86.12575 |  | 0.0030 |
| VASP | r2scan+rvv10 | 600 | Ga2Cu6 | 11.955 | 60 | −86.16151 | 0.212 | 0.0061 |
| VASP | r2scan+rvv10 (spin) | 500 | Ag1Ga3Li4 | 14.848 | 9 | −70.73863 |  | 0.1840 |
| VASP | r2scan+rvv10 | 600 | Ag1Ga3Li4 | 14.789 | 15 | −70.65952 | 0.124 | 0.0368 |
| VASP | r2scan+rvv10 | 600 | Ag1Ga3Li4 | 14.789 | 50 | −70.73717 | −0.248 | 0.0411 |
| VASP | r2scan+rvv10 | 600 | Ag1Ga3Li4 | 14.725 | 50 | −70.79678 | 0.024 | 0.0063 |
| VASP | r2scan+rvv10 (spin) | 500 | Na2Ag3Ga1 | 19.799 | 10 | −74.40108 |  | 0.0060 |
| VASP | r2scan+rvv10 | 600 | Na2Ag3Ga1 | 19.627 | 13 | −74.15677 | −0.012 | 0.0018 |
| VASP | r2scan+rvv10 (spin) | 500 | Na2Ag3Ga1 | 19.627 | 32 | −74.34846 |  | 0.0049 |
| VASP | r2scan+rvv10 | 500 | Na2Ag3Ga1 | 19.627 | 32 | −74.34845 |  | 0.0050 |
| VASP | r2scan+rvv10 | 600 | Na2Ag3Ga1 | 19.627 | 58 | −74.43747 | −0.102 | 0.0051 |
| VASP | r2scan+rvv10 (spin) | 500 | Ga1Cu5 | 11.941 | 12 | −64.12941 |  | 0.0009 |
| VASP | r2scan+rvv10 | 600 | Ga1Cu5 | 11.731 | 15 | −64.17607 | 0.127 | 0.0007 |
| VASP | r2scan+rvv10 (spin) | 500 | Ga1Cu5 | 11.731 | 40 | −64.24060 |  | 0.0951 |
| VASP | r2scan+rvv10 | 500 | Ga1Cu5 | 11.731 | 40 | −64.24058 |  | 0.0953 |
| VASP | r2scan+rvv10 | 600 | Ga1Cu5 | 11.731 | 72 | −64.19734 | −0.143 | 0.0882 |
| VASP | r2scan+rvv10 (spin) | 500 | Cu1Ga3Li4 | 13.994 | 9 | −62.38195 |  | 0.1006 |
| VASP | r2scan+rvv10 | 600 | Cu1Ga3Li4 | 13.823 | 15 | −62.25553 | −0.031 | 0.0007 |
| VASP | r2scan+rvv10 | 600 | Cu1Ga3Li4 | 13.823 | 50 | −62.39553 | −0.334 | 0.0519 |
| VASP | r2scan+rvv10 | 600 | Cu1Ga3Li4 | 13.728 | 50 | −62.43473 | 0.003 | 0.0037 |
| VASP | r2scan+rvv10 (spin) | 500 | Ga4Cu16 | 12.005 | 8 | −214.29096 |  | 0.1214 |
| VASP | r2scan+rvv10 | 600 | Ga4Cu16 | 11.833 | 13 | −214.43652 | 0.150 | 0.0066 |
| VASP | r2scan+rvv10 (spin) | 500 | Ga4Cu16 | 11.833 | 27 | −214.58960 |  | 0.0727 |
| VASP | r2scan+rvv10 | 500 | Ga4Cu16 | 11.833 | 27 | −214.58961 |  | 0.0717 |
| VASP | r2scan+rvv10 | 600 | Ga4Cu16 | 11.833 | 48 | −214.48925 | −0.156 | 0.0439 |
| VASP | r2scan+rvv10 | 600 | Ga4Cu16 | 11.833 | 48 | −214.53955 | −0.150 | 0.0062 |
| VASP | r2scan+rvv10 (spin) | 500 | Cu5Ga2Li1 | 12.193 | 15 | −80.01572 |  | 0.1016 |
| VASP | r2scan+rvv10 | 600 | Cu5Ga2Li1 | 12.021 | 16 | −79.91913 | 0.182 | 0.0013 |
| VASP | r2scan+rvv10 (spin) | 500 | Cu5Ga2Li1 | 12.021 | 39 | −79.92726 |  | 0.0175 |
| VASP | r2scan+rvv10 | 500 | Cu5Ga2Li1 | 12.021 | 39 | −79.92727 |  | 0.0190 |
| VASP | r2scan+rvv10 | 600 | Cu5Ga2Li1 | 12.021 | 60 | −79.88742 | 0.456 | 0.0007 |
| VASP | r2scan+rvv10 (spin) | 500 | Li11Ga12 | 14.958 | 8 | −185.21672 |  | 0.1578 |
| VASP | r2scan+rvv10 | 600 | Li11Ga12 | 14.835 | 10 | −185.18414 | 0.043 | 0.0186 |
| VASP | r2scan+rvv10 | 600 | Li11Ga12 | 14.835 | 45 | −185.17048 | 0.165 | 0.0349 |
| VASP | r2scan+rvv10 (spin) | 500 | Li6Ga4Cu2 | 13.591 | 9 | −92.96044 |  | 0.0271 |
| VASP | r2scan+rvv10 | 600 | Li6Ga4Cu2 | 13.577 | 12 | −92.99661 | −0.041 | 0.0231 |
| VASP | r2scan+rvv10 | 600 | Li6Ga4Cu2 | 13.577 | 48 | −93.07278 | −0.298 | 0.1263 |
| VASP | r2scan+rvv10 (spin) | 500 | Na12Ga8Ag4 | 23.092 | 3 | −204.69686 |  | 0.0633 |
| VASP | r2scan+rvv10 (spin) | 600 | Na12Ga8Ag4 | 22.476 | 3 | −205.30680 | 0.017 | 0.0030 |
| VASP | r2scan+rvv10 | 500 | Na12Ga8Ag4 | 22.476 | 8 | −205.18652 |  | 0.0212 |
| VASP | r2scan+rvv10 (spin) | 500 | Na12Ga8Ag4 | 22.476 | 8 | −205.18781 |  | 0.0199 |
| VASP | r2scan+rvv10 (spin) | 600 | Na12Ga8Ag4 | 22.476 | 10 | −205.34643 | 0.159 | 0.0773 |
| VASP | r2scan+rvv10 (spin) | 500 | Li1Ga1Cu2 | 12.401 | 10 | −36.85757 |  | 0.0000 |
| VASP | r2scan+rvv10 | 600 | Li1Ga1Cu2 | 12.186 | 16 | −36.85243 | 0.046 | 0.0000 |
| VASP | r2scan+rvv10 (spin) | 500 | Li1Ga1Cu2 | 12.186 | 29 | −36.91801 |  | 0.0000 |
| VASP | r2scan+rvv10 | 500 | Li1Ga1Cu2 | 12.186 | 29 | −36.91802 |  | 0.0000 |
| VASP | r2scan+rvv10 | 600 | Li1Ga1Cu2 | 12.186 | 84 | −36.89067 | −0.035 | 0.0000 |
